# More states and competing phases in DFT: Cs6KTlZn6Au4Cl24

DFT here is VASP in r²SCAN+rVV10.

CsAuCl3, as DFT relaxed it:
I4/mmm; a 7.339, b 7.339, c 10.801, α 90.0, β 90.0, γ 90.0
Cs 4d 0.500 0.000 0.750
Au 2b 0.500 0.500 0.000
Au 2a 0.000 0.000 0.000
Cl 4e 0.500 0.500 0.786
Cl 8h 0.226 0.774 0.000
Cs has 12 Cl at 3.69–3.75 Å; Au has 2 or 4 Cl at 2.31–2.34 Å.

The relaxation of CsAuCl3 on the coarser k-mesh, printed by the script:
step   energy/eV  volume/Å³  force/(eV/Å)  pressure/GPa  cycles
   1  -198.83579    301.962        0.1502        -0.856       9
   2  -198.85351    295.963        0.1514        -0.517      11
   3   -198.8628    290.888        0.0033         0.088      10

VASP's OSZICAR for CsAuCl3, on the final 4×4×4 k-mesh:
       N       E                     dE             d eps       ncg     rms          rms(c)
DAV:   1    -0.198891231880E+03   -0.19889E+03   -0.28377E+00  2448   0.102E+01    0.529E+00
DAV:   2    -0.198861347774E+03    0.29884E-01   -0.16451E-01  2904   0.683E+00    0.437E+00
DAV:   3    -0.198867991094E+03   -0.66433E-02   -0.96137E-02  3152   0.283E+00    0.168E+00
DAV:   4    -0.198865418247E+03    0.25728E-02   -0.28874E-02  2944   0.300E+00    0.314E-01
DAV:   5    -0.198865218153E+03    0.20009E-03   -0.48626E-03  2752   0.834E-01    0.132E-01
DAV:   6    -0.198865155156E+03    0.62996E-04   -0.10890E-03  3200   0.502E-01    0.514E-02
DAV:   7    -0.198865170668E+03   -0.15512E-04   -0.15902E-04  2688   0.858E-02    0.272E-02
DAV:   8    -0.198865170597E+03    0.70706E-07   -0.28769E-06  1456   0.405E-02
   1 F= -.19886517E+03 E0= -.19886517E+03  d E =-.530214E-17

CsKZnCl4, as DFT relaxed it:
P212121; a 7.245, b 9.285, c 12.204, α 90.0, β 90.0, γ 90.0
Cs 4a 0.003 0.880 0.902
K 4a 0.477 0.759 0.680
Zn 4a 0.011 0.974 0.579
Cl 4a 0.754 0.965 0.163
Cl 4a 0.997 0.575 0.090
Cl 4a 0.253 0.070 0.672
Cl 4a 0.935 0.236 0.926
Cs has 10 Cl at 3.35–3.78 Å; K has 8 Cl at 3.17–3.32 Å; Zn has 4 Cl at 2.24–2.27 Å.

The relaxation of CsKZnCl4 on the coarser k-mesh, printed by the script:
step   energy/eV  volume/Å³  force/(eV/Å)  pressure/GPa  cycles
   1  -319.43924    817.423        0.0536         0.076      10
   2  -319.42331     833.88        0.0546        -0.288      14
   3  -319.44727    818.301         0.012         0.285      21
   4  -319.41091    831.189        0.0628        -0.267      15
   5  -319.44534    822.827        0.0216        -0.055      14
   6  -319.44689    820.944        0.0035        -0.015      16

VASP's OSZICAR for CsKZnCl4, on the final 3×3×2 k-mesh:
       N       E                     dE             d eps       ncg     rms          rms(c)
DAV:   1    -0.319624218385E+03   -0.31962E+03   -0.70711E+00  3568   0.329E+01    0.412E+00
DAV:   2    -0.319462596518E+03    0.16162E+00   -0.15375E+00  3760   0.266E+01    0.288E+00
DAV:   3    -0.319474832842E+03   -0.12236E-01   -0.80261E-02  4088   0.236E+00    0.199E+00
DAV:   4    -0.319474899403E+03   -0.66562E-04   -0.18547E-02  4248   0.214E+00    0.287E-01
DAV:   5    -0.319475054310E+03   -0.15491E-03   -0.85715E-03  4240   0.153E+00    0.172E-01
DAV:   6    -0.319475103085E+03   -0.48775E-04   -0.92870E-04  4216   0.208E-01    0.100E-01
DAV:   7    -0.319475094832E+03    0.82525E-05   -0.22800E-05  2384   0.101E-01
   1 F= -.31947509E+03 E0= -.31947509E+03  d E =-.466797E-14

CsTlZnCl4, as DFT relaxed it:
P212121; a 7.198, b 9.390, c 12.275, α 90.0, β 90.0, γ 90.0
Cs 4a 0.002 0.378 0.398
Tl 4a 0.482 0.264 0.176
Zn 4a 0.008 0.474 0.078
Cl 4a 0.755 0.454 0.661
Cl 4a 0.998 0.071 0.590
Cl 4a 0.255 0.567 0.167
Cl 4a 0.959 0.736 0.416
Cs has 10 Cl at 3.38–3.82 Å; Tl has 8 Cl at 3.21–3.38 Å; Zn has 4 Cl at 2.25–2.26 Å.

The relaxation of CsTlZnCl4 on the coarser k-mesh, printed by the script:
step   energy/eV  volume/Å³  force/(eV/Å)  pressure/GPa  cycles
   1  -488.38106    828.706        0.0592         0.082      10
   2  -488.36416    845.387        0.0614        -0.304      14
   3  -488.39023    829.615        0.0107         0.043      13

VASP's OSZICAR for CsTlZnCl4, on the final 3×3×2 k-mesh:
       N       E                     dE             d eps       ncg     rms          rms(c)
DAV:   1    -0.488428082900E+03   -0.48843E+03   -0.56690E+00  3664   0.127E+01    0.381E+00
DAV:   2    -0.488405215661E+03    0.22867E-01   -0.56978E-01  4264   0.125E+01    0.301E+00
DAV:   3    -0.488408822033E+03   -0.36064E-02   -0.51382E-02  4408   0.210E+00    0.179E+00
DAV:   4    -0.488409374660E+03   -0.55263E-03   -0.13353E-02  4528   0.114E+00    0.155E-01
DAV:   5    -0.488409531543E+03   -0.15688E-03   -0.29462E-03  4264   0.623E-01    0.605E-02
DAV:   6    -0.488409539395E+03   -0.78517E-05   -0.30266E-04  4280   0.176E-01    0.522E-02
DAV:   7    -0.488409541061E+03   -0.16654E-05   -0.74056E-05  3288   0.948E-02
   1 F= -.48840954E+03 E0= -.48840954E+03  d E =-.715631E-41

CsZn2Cl5, as DFT relaxed it:
P21212; a 5.950, b 10.862, c 6.644, α 90.0, β 90.0, γ 90.0
Cs 2a 0.500 0.500 0.562
Zn 4c 0.601 0.162 0.905
Cl 4c 0.503 0.834 0.591
Cl 4c 0.990 0.162 0.928
Cl 2b 0.500 0.000 0.107
Cs has 12 Cl at 3.61–3.82 Å; Zn has 4 Cl at 2.18–2.32 Å.

The relaxation of CsZn2Cl5 on the coarser k-mesh, printed by the script:
step   energy/eV  volume/Å³  force/(eV/Å)  pressure/GPa  cycles
   1  -170.91319    432.846        0.0502        -0.067      10
   2  -170.90334    441.557        0.0539        -0.284      12
   3   -170.9145     429.44        0.0046          0.14      13

VASP's OSZICAR for CsZn2Cl5, on the final 4×4×2 k-mesh:
       N       E                     dE             d eps       ncg     rms          rms(c)
DAV:   1    -0.170949299745E+03   -0.17095E+03   -0.36683E+00  5064   0.171E+01    0.317E+00
DAV:   2    -0.170909998689E+03    0.39301E-01   -0.46121E-01  4984   0.234E+01    0.226E+00
DAV:   3    -0.170915382013E+03   -0.53833E-02   -0.57309E-02  5688   0.227E+00    0.129E+00
DAV:   4    -0.170915235518E+03    0.14649E-03   -0.71855E-03  6136   0.211E+00    0.171E-01
DAV:   5    -0.170915248264E+03   -0.12746E-04   -0.32004E-03  5592   0.122E+00    0.670E-02
DAV:   6    -0.170915251570E+03   -0.33055E-05   -0.29462E-04  5760   0.170E-01    0.489E-02
DAV:   7    -0.170915257112E+03   -0.55421E-05   -0.66435E-05  5080   0.767E-02    0.140E-02
DAV:   8    -0.170915255689E+03    0.14233E-05   -0.14170E-05  3192   0.797E-02
   1 F= -.17091526E+03 E0= -.17091526E+03  d E =-.324984E-20

CsZnCl3, as DFT relaxed it:
Pnma; a 6.124, b 7.435, c 12.520, α 90.0, β 90.0, γ 90.0
Cs 4c 0.182 0.250 0.388
Zn 4c 0.443 0.250 0.681
Cl 8d 0.316 0.512 0.621
Cl 4c 0.815 0.250 0.644
Cs has 11 Cl at 3.52–3.91 Å; Zn has 4 Cl at 2.23–2.33 Å.

The relaxation of CsZnCl3 on the coarser k-mesh, printed by the script:
step   energy/eV  volume/Å³  force/(eV/Å)  pressure/GPa  cycles
   1  -244.86414     569.63         0.043         0.053      10
   2  -244.85341    581.085         0.046        -0.257      14
   3  -244.86824    566.405        0.0144         0.101      11
   4  -244.86951    570.102        0.0173         0.033      12

VASP's OSZICAR for CsZnCl3, on the final 4×3×2 k-mesh:
       N       E                     dE             d eps       ncg     rms          rms(c)
DAV:   1    -0.244886648279E+03   -0.24489E+03   -0.41824E+00  3960   0.111E+01    0.370E+00
DAV:   2    -0.244865468520E+03    0.21180E-01   -0.36837E-01  4392   0.145E+01    0.285E+00
DAV:   3    -0.244869524744E+03   -0.40562E-02   -0.38386E-02  4880   0.173E+00    0.178E+00
DAV:   4    -0.244869826549E+03   -0.30181E-03   -0.68046E-03  4656   0.158E+00    0.212E-01
DAV:   5    -0.244869863649E+03   -0.37100E-04   -0.18888E-03  4600   0.763E-01    0.543E-02
DAV:   6    -0.244869872735E+03   -0.90864E-05   -0.20992E-04  4864   0.109E-01    0.432E-02
DAV:   7    -0.244869877362E+03   -0.46268E-05   -0.29198E-05  3160   0.346E-02
   1 F= -.24486988E+03 E0= -.24486988E+03  d E =-.121074E-18

KTlZnCl4, as DFT relaxed it:
P-1; a 7.360, b 7.369, c 15.325, α 96.7, β 102.1, γ 108.3
K 2i 0.872 0.649 0.885
K 2i 0.512 0.983 0.868
Tl 2i 0.645 0.350 0.619
Tl 2i 0.982 0.020 0.634
Zn 2i 0.304 0.672 0.630
Zn 2i 0.202 0.321 0.880
Cl 2i 0.876 0.242 0.804
Cl 2i 0.382 0.304 0.779
Cl 2i 0.110 0.691 0.725
Cl 2i 0.625 0.749 0.712
Cl 2i 0.222 0.389 0.531
Cl 2i 0.207 0.079 0.960
Cl 2i 0.282 0.609 0.974
Cl 2i 0.309 0.922 0.555
K has 8 Cl at 3.10–3.59 Å; Tl has 8 Cl at 3.15–3.48 Å; Zn has 4 Cl at 2.25–2.29 Å.

The relaxation of KTlZnCl4 on the coarser k-mesh, printed by the script:
step   energy/eV  volume/Å³  force/(eV/Å)  pressure/GPa  cycles
   1  -414.78714    757.054        0.0647         0.013      13
   2  -414.76525    772.295        0.0648        -0.388      17
   3  -414.79503    756.191        0.0198         0.041      15

VASP's OSZICAR for KTlZnCl4, on the final 4×4×2 k-mesh:
       N       E                     dE             d eps       ncg     rms          rms(c)
DAV:   1    -0.414845780493E+03   -0.41485E+03   -0.60925E+00  9384   0.190E+01    0.326E+00
DAV:   2    -0.414836517062E+03    0.92634E-02   -0.11035E+00 10616   0.125E+01    0.270E+00
DAV:   3    -0.414825549934E+03    0.10967E-01   -0.88857E-02 10632   0.224E+00    0.181E+00
DAV:   4    -0.414810723051E+03    0.14827E-01   -0.35454E-02 11632   0.214E+00    0.338E-01
DAV:   5    -0.414814736305E+03   -0.40133E-02   -0.60039E-02 10728   0.942E-01    0.400E-01
DAV:   6    -0.414813940923E+03    0.79538E-03   -0.46450E-03 10680   0.372E-01    0.374E-01
DAV:   7    -0.414813115578E+03    0.82535E-03   -0.11410E-03 10824   0.265E-01    0.212E-01
DAV:   8    -0.414812564195E+03    0.55138E-03   -0.19869E-03 11128   0.430E-01    0.963E-02
DAV:   9    -0.414812527703E+03    0.36492E-04   -0.23815E-04 10016   0.139E-01    0.757E-02
DAV:  10    -0.414812502563E+03    0.25140E-04   -0.15873E-04  9304   0.676E-02    0.340E-02
DAV:  11    -0.414812486947E+03    0.15616E-04   -0.22853E-05  6752   0.124E-01    0.252E-02
DAV:  12    -0.414812493534E+03   -0.65872E-05   -0.10611E-04  8488   0.446E-02    0.135E-02
DAV:  13    -0.414812495982E+03   -0.24479E-05   -0.25868E-05  6176   0.370E-02
   1 F= -.41481250E+03 E0= -.41481250E+03  d E =-.760326E-14

AuCl, as DFT relaxed it:
I41/amd (origin choice 1); a 6.728, b 6.728, c 8.603, α 90.0, β 90.0, γ 90.0
Au 8c 0.250 0.500 0.375
Cl 8e 0.000 0.000 0.691
Au has 2 Cl at 2.31 Å.

The relaxation of AuCl on the coarser k-mesh, printed by the script:
step   energy/eV  volume/Å³  force/(eV/Å)  pressure/GPa  cycles
   1  -223.06669    207.468        0.0081        -1.062       9
   2  -223.09241    203.345        0.0059        -0.712      13
   3  -223.11717     194.03        0.0166         0.077      11
   4  -223.11736    194.713         0.004         0.056      12

VASP's OSZICAR for AuCl, on the final 5×5×5 k-mesh:
       N       E                     dE             d eps       ncg     rms          rms(c)
DAV:   1    -0.223147315361E+03   -0.22315E+03   -0.23739E+00  3608   0.136E+01    0.708E+00
DAV:   2    -0.223122005076E+03    0.25310E-01   -0.15082E-01  4432   0.593E+00    0.520E+00
DAV:   3    -0.223126743996E+03   -0.47389E-02   -0.70839E-02  4264   0.259E+00    0.400E-01
DAV:   4    -0.223122301586E+03    0.44424E-02   -0.21450E-02  4216   0.241E+00    0.156E-01
DAV:   5    -0.223122509131E+03   -0.20755E-03   -0.27583E-03  3936   0.464E-01    0.854E-02
DAV:   6    -0.223122518182E+03   -0.90503E-05   -0.20577E-04  4568   0.178E-01    0.457E-02
DAV:   7    -0.223122526939E+03   -0.87577E-05   -0.21477E-05  3240   0.475E-02    0.163E-02
DAV:   8    -0.223122529332E+03   -0.23923E-05   -0.90109E-07  1872   0.174E-02
   1 F= -.22312253E+03 E0= -.22312253E+03  d E =-.192273E-87

TlZnCl3, as DFT relaxed it:
P212121; a 4.525, b 8.659, c 13.451, α 90.0, β 90.0, γ 90.0
Tl 4a 0.491 0.703 0.173
Zn 4a 0.707 0.408 0.953
Cl 4a 0.525 0.809 0.407
Cl 4a 0.481 0.904 0.979
Cl 4a 0.497 0.998 0.687
Tl has 9 Cl at 3.13–3.58 Å; Zn has 4 Cl at 2.24–2.32 Å.

The relaxation of TlZnCl3 on the coarser k-mesh, printed by the script:
step   energy/eV  volume/Å³  force/(eV/Å)  pressure/GPa  cycles
   1  -340.22084    527.387        0.0522        -0.089       8
   2  -340.21315     516.89        0.0532         0.274      11
   3  -340.22414    525.564        0.0079         -0.04      14
   4  -340.22315    522.394        0.0152         0.173      16
   5  -340.22423    524.209        0.0034         0.109      13
   6  -340.22443    524.844        0.0015         0.112      15
   7  -340.22021    532.005        0.0151        -0.142      17
   8  -340.22437    527.054        0.0036         0.022      17

VASP's OSZICAR for TlZnCl3, on the final 5×3×2 k-mesh:
       N       E                     dE             d eps       ncg     rms          rms(c)
DAV:   1    -0.340262575448E+03   -0.34026E+03   -0.43920E+00  4184   0.193E+01    0.291E+00
DAV:   2    -0.340217688065E+03    0.44887E-01   -0.63731E-01  4608   0.173E+01    0.183E+00
DAV:   3    -0.340223508008E+03   -0.58199E-02   -0.61087E-02  4784   0.336E+00    0.765E-01
DAV:   4    -0.340224265520E+03   -0.75751E-03   -0.10709E-02  5176   0.698E-01    0.148E-01
DAV:   5    -0.340224306134E+03   -0.40615E-04   -0.21842E-03  4712   0.653E-01    0.647E-02
DAV:   6    -0.340224292618E+03    0.13516E-04   -0.37226E-04  3960   0.468E-01    0.236E-02
DAV:   7    -0.340224279941E+03    0.12677E-04   -0.10324E-04  4080   0.173E-01    0.878E-03
DAV:   8    -0.340224281755E+03   -0.18140E-05   -0.63752E-06  2192   0.278E-02
   1 F= -.34022428E+03 E0= -.34022428E+03  d E =-.143735-108

TlZn2Cl5, as DFT relaxed it:
C2/m; a 12.289, b 6.946, c 10.605, α 90.0, β 124.5, γ 90.0
Tl 4i 0.266 0.000 0.180
Zn 4i 0.865 0.500 0.732
Zn 4i 0.511 0.500 0.349
Cl 8j 0.505 0.258 0.834
Cl 4i 0.246 0.000 0.476
Cl 4i 0.257 0.500 0.168
Cl 4h 0.500 0.744 0.500
Tl has 12 Cl at 3.29–3.67 Å; Zn has 4 or 6 Cl at 2.24–2.58 Å.

The relaxation of TlZn2Cl5 on the coarser k-mesh, printed by the script:
step   energy/eV  volume/Å³  force/(eV/Å)  pressure/GPa  cycles
   1  -218.51145    374.625        0.0693        -0.038      10
   2  -218.50209    367.178        0.0698         0.533      12
   3  -218.51522    373.012        0.0189         0.101      15

VASP's OSZICAR for TlZn2Cl5, on the final 4×4×3 k-mesh:
       N       E                     dE             d eps       ncg     rms          rms(c)
DAV:   1    -0.218565195021E+03   -0.21857E+03   -0.37517E+00  7320   0.257E+01    0.267E+00
DAV:   2    -0.218509404130E+03    0.55791E-01   -0.64677E-01  7664   0.218E+01    0.162E+00
DAV:   3    -0.218515695441E+03   -0.62913E-02   -0.54793E-02  8064   0.400E+00    0.808E-01
DAV:   4    -0.218515589377E+03    0.10606E-03   -0.10748E-02  8984   0.322E+00    0.107E-01
DAV:   5    -0.218515742950E+03   -0.15357E-03   -0.36909E-03  8072   0.125E+00    0.771E-02
DAV:   6    -0.218515754733E+03   -0.11783E-04   -0.62673E-04  8648   0.254E-01    0.508E-02
DAV:   7    -0.218515759636E+03   -0.49035E-05   -0.16171E-04  7440   0.290E-01    0.157E-02
DAV:   8    -0.218515744773E+03    0.14863E-04   -0.39806E-05  5496   0.318E-01    0.651E-03
DAV:   9    -0.218515749587E+03   -0.48136E-05   -0.12697E-05  4520   0.829E-02    0.366E-03
DAV:  10    -0.218515747314E+03    0.22729E-05   -0.24206E-06  3584   0.398E-02
   1 F= -.21851575E+03 E0= -.21851575E+03  d E =-.748612-124

CsTlZn2Cl6, as DFT relaxed it:
P1; a 5.330, b 7.354, c 14.677, α 76.6, β 90.0, γ 90.0
Cs 0.499 0.835 0.665
Cs 0.526 0.835 0.165
Tl 0.014 0.188 0.342
Tl 0.013 0.189 0.842
Zn 0.763 0.356 0.573
Zn 0.262 0.356 0.073
Zn 0.254 0.650 0.426
Zn 0.772 0.650 0.926
Cl 0.517 0.391 0.943
Cl 0.481 0.909 0.411
Cl 0.538 0.323 0.703
Cl 0.488 0.323 0.203
Cl 0.018 0.620 0.058
Cl 0.000 0.110 0.567
Cl 0.020 0.638 0.302
Cl 0.006 0.638 0.802
Cl 0.008 0.619 0.558
Cl 0.026 0.110 0.067
Cl 0.508 0.390 0.443
Cl 0.546 0.910 0.911
Cs has 10 Cl at 3.42–3.77 Å; Tl has 8 Cl at 3.21–3.56 Å; Zn has 4 Cl at 2.22–2.31 Å.

The relaxation of CsTlZn2Cl6 on the coarser k-mesh, printed by the script:
step   energy/eV  volume/Å³  force/(eV/Å)  pressure/GPa  cycles
   1  -292.50345    562.423         0.059        -0.045      10
   2  -292.48866    573.739        0.0621        -0.329      13
   3   -292.5102     558.18        0.0453         0.098      14
   4  -292.51188    559.671        0.0154         0.071      13

VASP's OSZICAR for CsTlZn2Cl6, on the final 5×3×2 k-mesh:
       N       E                     dE             d eps       ncg     rms          rms(c)
DAV:   1    -0.292656459444E+03   -0.29266E+03   -0.55748E+00  5584   0.423E+01    0.362E+00
DAV:   2    -0.292496660529E+03    0.15980E+00   -0.13464E+00  5624   0.359E+01    0.208E+00
DAV:   3    -0.292511421217E+03   -0.14761E-01   -0.14531E-01  6024   0.599E+00    0.106E+00
DAV:   4    -0.292511215468E+03    0.20575E-03   -0.21905E-02  5968   0.510E+00    0.188E-01
DAV:   5    -0.292511423917E+03   -0.20845E-03   -0.72802E-03  5992   0.182E+00    0.904E-02
DAV:   6    -0.292511520937E+03   -0.97020E-04   -0.15445E-03  5856   0.639E-01    0.622E-02
DAV:   7    -0.292511568737E+03   -0.47799E-04   -0.44128E-04  5816   0.527E-01    0.264E-02
DAV:   8    -0.292511566296E+03    0.24408E-05   -0.96571E-05  4744   0.252E-01    0.910E-03
DAV:   9    -0.292511566847E+03   -0.55124E-06   -0.27405E-05  3640   0.114E-01
   1 F= -.29251157E+03 E0= -.29251157E+03  d E =-.103336E-25

TlCl2, as DFT relaxed it:
I41/a (origin choice 1); a 6.978, b 6.978, c 15.071, α 90.0, β 90.0, γ 90.0
Tl 4b 0.000 0.000 0.500
Tl 4a 0.500 0.500 0.500
Cl 16f 0.330 0.742 0.411
Tl has 4 or 8 Cl at 2.46–3.25 Å.

The relaxation of TlCl2 on the coarser k-mesh, printed by the script:
step   energy/eV  volume/Å³  force/(eV/Å)  pressure/GPa  cycles
   1  -268.62263     383.86        0.0306        -0.658       7
   2  -268.65193    376.233        0.0303        -0.338      11
   3  -268.66761    365.363        0.0096         0.114       9
   4  -268.66826    366.963        0.0014         0.067      11

VASP's OSZICAR for TlCl2, on the final 4×4×3 k-mesh:
       N       E                     dE             d eps       ncg     rms          rms(c)
DAV:   1    -0.268673515304E+03   -0.26867E+03   -0.21787E+00  4362   0.137E+01    0.203E+00
DAV:   2    -0.268667689824E+03    0.58255E-02   -0.19088E-01  4736   0.412E+00    0.133E+00
DAV:   3    -0.268668109287E+03   -0.41946E-03   -0.21141E-02  4376   0.136E+00    0.388E-01
DAV:   4    -0.268668534868E+03   -0.42558E-03   -0.25150E-03  4816   0.449E-01    0.963E-02
DAV:   5    -0.268668525422E+03    0.94456E-05   -0.13865E-04  5016   0.101E-01    0.609E-02
DAV:   6    -0.268668528402E+03   -0.29798E-05   -0.64947E-05  5200   0.643E-02    0.156E-02
DAV:   7    -0.268668527678E+03    0.72384E-06   -0.53399E-06  2160   0.244E-02
   1 F= -.26866853E+03 E0= -.26866853E+03  d E =-.684485E-42
